# A search under pressure: ZnCr2CuI2Br8

DFT here is VASP in r²SCAN+rVV10.

S8 at 5 GPa, as DFT relaxed it:
P1; a 9.523, b 11.181, c 11.214, α 109.0, β 113.6, γ 97.6
Zn 0.661 0.229 0.767
Zn 0.992 0.894 0.097
Zn 0.677 0.432 0.566
Cr 0.334 0.961 0.025
Cr 0.667 0.030 0.965
Cr 0.999 0.296 0.691
Cr 0.336 0.364 0.637
Cr 0.671 0.630 0.369
Cr 0.991 0.696 0.293
Cu 0.325 0.761 0.228
Cu 0.342 0.567 0.437
Cu 0.997 0.092 0.896
I 0.530 0.968 0.279
I 0.467 0.619 0.114
I 0.196 0.301 0.944
I 0.140 0.358 0.383
I 0.193 0.706 0.549
I 0.140 0.958 0.773
Br 0.488 0.020 0.727
Br 0.537 0.566 0.692
Br 0.479 0.425 0.320
Br 0.524 0.368 0.870
Br 0.535 0.165 0.080
Br 0.475 0.827 0.917
Br 0.801 0.891 0.851
Br 0.207 0.098 0.146
Br 0.190 0.900 0.345
Br 0.132 0.759 0.970
Br 0.196 0.499 0.744
Br 0.133 0.160 0.576
Br 0.466 0.224 0.521
Br 0.870 0.436 0.810
Br 0.853 0.638 0.604
Br 0.812 0.688 0.056
Br 0.859 0.235 0.011
Br 0.802 0.094 0.643
Br 0.857 0.040 0.200
Br 0.810 0.289 0.457
Br 0.859 0.832 0.407
Br 0.798 0.493 0.247
Br 0.127 0.563 0.180
Br 0.538 0.765 0.484
Zn has 6 Br at 2.46–2.64 Å; Cr has 6 I/Br at 2.47–2.69 Å; Cu has 6 I/Br at 2.45–2.77 Å.

VASP's OSZICAR for S8 at 5 GPa, and the stress from its OUTCAR, to which the script adds a correction for the finite basis (the Pulay stress):
       N       E                     dE             d eps       ncg     rms          rms(c)
DAV:   1     0.719325058242E+04    0.71933E+04   -0.13819E+05 14464   0.218E+03
DAV:   2     0.135100083729E+04   -0.58422E+04   -0.54865E+04 16768   0.879E+02
DAV:   3    -0.287048752031E+03   -0.16380E+04   -0.15295E+04 21808   0.524E+02
DAV:   4    -0.666448096744E+03   -0.37940E+03   -0.35033E+03 25760   0.333E+02
DAV:   5    -0.745142639927E+03   -0.78695E+02   -0.75452E+02 25760   0.148E+02
DAV:   6    -0.759934807481E+03   -0.14792E+02   -0.14391E+02 25760   0.106E+02    0.514E+01
DAV:   7    -0.642491411349E+03    0.11744E+03   -0.13336E+02 24016   0.112E+02    0.255E+01
DAV:   8    -0.646338304327E+03   -0.38469E+01   -0.27269E+01 25616   0.370E+01    0.236E+01
DAV:   9    -0.647336711359E+03   -0.99841E+00   -0.64102E+00 24088   0.206E+01    0.157E+01
DAV:  10    -0.647556251952E+03   -0.21954E+00   -0.30923E+00 24088   0.133E+01    0.896E+00
DAV:  11    -0.647740532096E+03   -0.18428E+00   -0.24588E+00 25376   0.108E+01    0.484E+00
DAV:  12    -0.647819093639E+03   -0.78562E-01   -0.77822E-01 22728   0.840E+00    0.232E+00
DAV:  13    -0.647852364136E+03   -0.33270E-01   -0.16730E-01 25184   0.319E+00    0.150E+00
DAV:  14    -0.647857551784E+03   -0.51876E-02   -0.67518E-02 24904   0.222E+00    0.103E+00
DAV:  15    -0.647857033327E+03    0.51846E-03   -0.59028E-02 25088   0.152E+00    0.466E-01
DAV:  16    -0.647857929006E+03   -0.89568E-03   -0.19409E-02 25136   0.974E-01    0.362E-01
DAV:  17    -0.647858305223E+03   -0.37622E-03   -0.41440E-03 23296   0.562E-01    0.207E-01
DAV:  18    -0.647858317921E+03   -0.12698E-04   -0.61464E-04 22248   0.215E-01    0.163E-01
DAV:  19    -0.647858304139E+03    0.13782E-04   -0.38936E-04 22576   0.122E-01    0.907E-02
DAV:  20    -0.647858271220E+03    0.32919E-04   -0.19607E-04 18968   0.120E-01    0.559E-02
DAV:  21    -0.647858251054E+03    0.20165E-04   -0.67846E-05 15256   0.845E-02    0.236E-02
DAV:  22    -0.647858242320E+03    0.87346E-05   -0.11705E-05 10288   0.408E-02
   1 F= -.64785824E+03 E0= -.64785824E+03  d E =-.426083E-14  mag=    19.0000
  in kB      47.37620    47.36348    47.36822     0.03067     0.03127    -0.00124
  external pressure =       47.37 kB  Pullay stress =        0.00 kB

S15 at 5 GPa, as DFT relaxed it:
P1; a 6.372, b 6.738, c 9.222, α 109.0, β 90.6, γ 116.8
Zn 0.798 0.108 0.107
Cr 0.600 0.703 0.694
Cr 0.400 0.307 0.299
Cu 0.199 0.911 0.902
I 0.157 0.498 0.747
I 0.042 0.907 0.641
Br 0.808 0.496 0.241
Br 0.358 0.905 0.154
Br 0.646 0.105 0.843
Br 0.984 0.108 0.344
Br 0.562 0.305 0.543
Br 0.448 0.708 0.446
Br 0.237 0.310 0.056
Br 0.742 0.692 0.942
Zn has 6 Br at 2.47–2.63 Å; Cr has 6 I/Br at 2.47–2.66 Å; Cu has 6 I/Br at 2.49–2.70 Å.

VASP's OSZICAR for S15 at 5 GPa, and the stress from its OUTCAR, to which the script adds a correction for the finite basis (the Pulay stress):
       N       E                     dE             d eps       ncg     rms          rms(c)
DAV:   1     0.184243419385E+04    0.18424E+04   -0.51051E+04 27944   0.208E+03
DAV:   2     0.186321405349E+03   -0.16561E+04   -0.15618E+04 38632   0.857E+02
DAV:   3    -0.203615890787E+03   -0.38994E+03   -0.36533E+03 43360   0.386E+02
DAV:   4    -0.251877084263E+03   -0.48261E+02   -0.46953E+02 48360   0.155E+02
DAV:   5    -0.254485570907E+03   -0.26085E+01   -0.25353E+01 44032   0.353E+01
DAV:   6    -0.254753485051E+03   -0.26791E+00   -0.26262E+00 47408   0.120E+01    0.298E+01
DAV:   7    -0.214533087407E+03    0.40220E+02   -0.49169E+01 43512   0.103E+02    0.148E+01
DAV:   8    -0.215559402001E+03   -0.10263E+01   -0.49411E+00 48280   0.229E+01    0.130E+01
DAV:   9    -0.215775141347E+03   -0.21574E+00   -0.78853E-01 46112   0.105E+01    0.895E+00
DAV:  10    -0.215776052890E+03   -0.91154E-03   -0.76220E-01 47488   0.101E+01    0.353E+00
DAV:  11    -0.215888887718E+03   -0.11283E+00   -0.24558E-01 46848   0.493E+00    0.175E+00
DAV:  12    -0.215909806343E+03   -0.20919E-01   -0.42914E-02 41760   0.286E+00    0.158E+00
DAV:  13    -0.215920091589E+03   -0.10285E-01   -0.83418E-03 41568   0.814E-01    0.163E+00
DAV:  14    -0.215900929929E+03    0.19162E-01   -0.56752E-03 38072   0.115E+00    0.164E+00
DAV:  15    -0.215935394134E+03   -0.34464E-01   -0.15040E-02 35984   0.147E+00    0.160E+00
DAV:  16    -0.215956518037E+03   -0.21124E-01   -0.13481E-01 37536   0.452E+00    0.101E+00
DAV:  17    -0.215962158675E+03   -0.56406E-02   -0.58882E-02 38176   0.333E+00    0.895E-01
DAV:  18    -0.215962847167E+03   -0.68849E-03   -0.13729E-02 45224   0.921E-01    0.839E-01
DAV:  19    -0.215971636949E+03   -0.87898E-02   -0.96746E-03 41456   0.973E-01    0.284E-01
DAV:  20    -0.215973025163E+03   -0.13882E-02   -0.70625E-03 44416   0.677E-01    0.132E-01
DAV:  21    -0.215973058169E+03   -0.33006E-04   -0.88459E-04 38384   0.201E-01    0.164E-01
DAV:  22    -0.215972707130E+03    0.35104E-03   -0.23349E-04 38472   0.253E-01    0.207E-01
DAV:  23    -0.215973143869E+03   -0.43674E-03   -0.10574E-03 35824   0.380E-01    0.553E-02
DAV:  24    -0.215973158265E+03   -0.14396E-04   -0.24021E-04 35984   0.216E-01    0.754E-02
DAV:  25    -0.215973202929E+03   -0.44664E-04   -0.55278E-05 32032   0.153E-01    0.108E-02
DAV:  26    -0.215973197917E+03    0.50114E-05   -0.16392E-05 23936   0.458E-02    0.213E-02
DAV:  27    -0.215973202488E+03   -0.45703E-05   -0.57962E-06 18048   0.430E-02    0.111E-02
DAV:  28    -0.215973203149E+03   -0.66168E-06   -0.13651E-05 25384   0.447E-02
   1 F= -.21597320E+03 E0= -.21597235E+03  d E =-.170922E-02  mag=     5.0161
  in kB      47.04261    47.18468    47.04979    -0.02039     0.05191     0.01919
  external pressure =       47.09 kB  Pullay stress =        0.00 kB

S4 at 5 GPa, as DFT relaxed it:
P1; a 9.509, b 11.181, c 11.265, α 108.6, β 113.8, γ 97.8
Zn 0.663 0.234 0.776
Zn 0.012 0.094 0.893
Zn 0.989 0.891 0.095
Cr 0.333 0.962 0.023
Cr 0.665 0.030 0.963
Cr 0.006 0.294 0.703
Cr 0.337 0.362 0.641
Cr 0.665 0.629 0.358
Cr 0.992 0.693 0.289
Cu 0.326 0.760 0.228
Cu 0.340 0.563 0.428
Cu 0.661 0.427 0.567
I 0.528 0.970 0.277
I 0.469 0.625 0.112
I 0.144 0.352 0.385
I 0.198 0.704 0.541
I 0.862 0.634 0.612
I 0.800 0.286 0.450
Br 0.486 0.022 0.727
Br 0.536 0.562 0.690
Br 0.466 0.426 0.308
Br 0.520 0.369 0.875
Br 0.528 0.166 0.071
Br 0.470 0.827 0.914
Br 0.798 0.891 0.851
Br 0.202 0.101 0.139
Br 0.189 0.302 0.938
Br 0.188 0.901 0.341
Br 0.134 0.762 0.974
Br 0.148 0.955 0.788
Br 0.197 0.496 0.746
Br 0.136 0.158 0.586
Br 0.468 0.223 0.526
Br 0.874 0.429 0.818
Br 0.810 0.685 0.053
Br 0.862 0.234 0.015
Br 0.811 0.088 0.651
Br 0.853 0.036 0.197
Br 0.866 0.831 0.410
Br 0.797 0.492 0.243
Br 0.126 0.560 0.177
Br 0.538 0.765 0.480
Zn has 6 Br at 2.45–2.71 Å; Cr has 6 I/Br at 2.46–2.69 Å; Cu has 6 I/Br at 2.47–2.78 Å.

VASP's OSZICAR for S4 at 5 GPa, and the stress from its OUTCAR, to which the script adds a correction for the finite basis (the Pulay stress):
       N       E                     dE             d eps       ncg     rms          rms(c)
DAV:   1     0.705939461613E+04    0.70594E+04   -0.13936E+05 37713   0.217E+03
DAV:   2     0.131929172513E+04   -0.57401E+04   -0.53815E+04 43929   0.881E+02
DAV:   3    -0.301523814073E+03   -0.16208E+04   -0.15147E+04 56277   0.514E+02
DAV:   4    -0.671657790733E+03   -0.37013E+03   -0.34169E+03 66528   0.326E+02
DAV:   5    -0.746701014603E+03   -0.75043E+02   -0.71851E+02 66528   0.148E+02
DAV:   6    -0.760529362455E+03   -0.13828E+02   -0.13435E+02 66528   0.100E+02    0.514E+01
DAV:   7    -0.642596583053E+03    0.11793E+03   -0.13000E+02 61191   0.112E+02    0.254E+01
DAV:   8    -0.646196616663E+03   -0.36000E+01   -0.26801E+01 66141   0.363E+01    0.242E+01
DAV:   9    -0.647112710582E+03   -0.91609E+00   -0.68047E+00 61470   0.212E+01    0.173E+01
DAV:  10    -0.647539862398E+03   -0.42715E+00   -0.45287E+00 60588   0.158E+01    0.117E+01
DAV:  11    -0.647546609722E+03   -0.67473E-02   -0.39129E+00 58734   0.131E+01    0.704E+00
DAV:  12    -0.647715852037E+03   -0.16924E+00   -0.12732E+00 61659   0.808E+00    0.398E+00
DAV:  13    -0.647822221367E+03   -0.10637E+00   -0.40907E-01 61317   0.547E+00    0.217E+00
DAV:  14    -0.647847352478E+03   -0.25131E-01   -0.80229E-02 64242   0.226E+00    0.132E+00
DAV:  15    -0.647848562260E+03   -0.12098E-02   -0.66109E-02 63720   0.239E+00    0.747E-01
DAV:  16    -0.647849664596E+03   -0.11023E-02   -0.40461E-02 64980   0.171E+00    0.464E-01
DAV:  17    -0.647849661531E+03    0.30652E-05   -0.71684E-03 61623   0.732E-01    0.237E-01
DAV:  18    -0.647849863009E+03   -0.20148E-03   -0.23191E-03 64998   0.333E-01    0.192E-01
DAV:  19    -0.647849888962E+03   -0.25953E-04   -0.41676E-04 47493   0.198E-01    0.165E-01
DAV:  20    -0.647849823450E+03    0.65512E-04   -0.33864E-04 54108   0.148E-01    0.908E-02
DAV:  21    -0.647849796606E+03    0.26843E-04   -0.17720E-04 49401   0.122E-01    0.372E-02
DAV:  22    -0.647849782172E+03    0.14434E-04   -0.31820E-05 30492   0.658E-02    0.221E-02
DAV:  23    -0.647849775217E+03    0.69553E-05   -0.26170E-05 29808   0.437E-02
   1 F= -.64784978E+03 E0= -.64784946E+03  d E =-.620719E-03  mag=    18.9997
  in kB      47.47796    47.41291    47.44631     0.00212    -0.01800    -0.00599
  external pressure =       47.45 kB  Pullay stress =        0.00 kB

I at 5 GPa, as DFT relaxed it:
Cmce; a 6.595, b 4.288, c 9.447, α 90.0, β 90.0, γ 90.0
I 8f 0.500 0.680 0.622
I–I contacts of 2.78 Å.

VASP's OSZICAR for I at 5 GPa, and the stress from its OUTCAR, to which the script adds a correction for the finite basis (the Pulay stress):
       N       E                     dE             d eps       ncg     rms          rms(c)
DAV:   1    -0.970074199195E+02   -0.97007E+02   -0.90241E-01  5440   0.443E+00    0.271E+00
DAV:   2    -0.970073349619E+02    0.84958E-04   -0.31304E-02  5936   0.751E-01    0.207E+00
DAV:   3    -0.970065040988E+02    0.83086E-03   -0.62034E-03  5728   0.369E-01    0.244E-01
DAV:   4    -0.970064391016E+02    0.64997E-04   -0.90033E-04  5816   0.120E-01    0.491E-02
DAV:   5    -0.970064391023E+02   -0.68303E-09   -0.36816E-05  6200   0.256E-02    0.345E-02
DAV:   6    -0.970064443871E+02   -0.52848E-05   -0.12575E-05  5840   0.174E-02    0.114E-02
DAV:   7    -0.970064461404E+02   -0.17533E-05   -0.32304E-06  5392   0.699E-03    0.432E-03
DAV:   8    -0.970064460378E+02    0.10267E-06   -0.17190E-07  3528   0.199E-03
   1 F= -.97006446E+02 E0= -.97006446E+02  d E =-.611366E-10
  in kB      49.84096    48.98875    49.94043     0.00000     0.00000     0.00000
  external pressure =       49.59 kB  Pullay stress =        0.00 kB

Cu5I6 at 5 GPa, as DFT relaxed it:
Ibam; a 5.517, b 11.489, c 16.730, α 90.0, β 90.0, γ 90.0
Cu 8h 0.500 0.500 0.590
Cu 8i 0.000 0.500 0.419
Cu 4a 0.500 0.500 0.750
I 8j 0.239 0.855 0.000
I 16k 0.233 0.640 0.829
Cu has 4 I at 2.55–2.60 Å.

VASP's OSZICAR for Cu5I6 at 5 GPa, and the stress from its OUTCAR, to which the script adds a correction for the finite basis (the Pulay stress):
       N       E                     dE             d eps       ncg     rms          rms(c)
DAV:   1    -0.402313540752E+03   -0.40231E+03   -0.15668E+01 14272   0.321E+01    0.137E+01
DAV:   2    -0.401186975870E+03    0.11266E+01   -0.17435E+01 11832   0.545E+01    0.103E+01
DAV:   3    -0.400756112541E+03    0.43086E+00   -0.28557E+00 10616   0.202E+01    0.403E+00
DAV:   4    -0.400787491217E+03   -0.31379E-01   -0.54541E-01 12320   0.974E+00    0.301E+00
DAV:   5    -0.400793061068E+03   -0.55699E-02   -0.24188E-01 12888   0.478E+00    0.135E+00
DAV:   6    -0.400782756055E+03    0.10305E-01   -0.57166E-02 11792   0.363E+00    0.476E-01
DAV:   7    -0.400784767176E+03   -0.20111E-02   -0.24814E-02 14616   0.122E+00    0.402E-01
DAV:   8    -0.400785043640E+03   -0.27646E-03   -0.34449E-03 11384   0.545E-01    0.384E-01
DAV:   9    -0.400785079149E+03   -0.35509E-04   -0.85325E-04 12208   0.181E-01    0.182E-01
DAV:  10    -0.400784981417E+03    0.97732E-04   -0.53249E-04 11776   0.307E-01    0.564E-02
DAV:  11    -0.400784993504E+03   -0.12088E-04   -0.17015E-04 14088   0.587E-02    0.400E-02
DAV:  12    -0.400784997913E+03   -0.44081E-05   -0.63726E-06  5888   0.236E-02
   1 F= -.40078500E+03 E0= -.40075412E+03  d E =-.617510E-01
  in kB      45.47073    45.46103    44.84008     0.00000    -0.00000    -0.00000
  external pressure =       45.26 kB  Pullay stress =        0.00 kB

ZnBr2 at 5 GPa, as DFT relaxed it:
P-3m1; a 3.632, b 3.632, c 5.765, α 90.0, β 90.0, γ 120.0
Zn 1a 0.000 0.000 0.000
Br 2d 0.667 0.333 0.255
Zn has 6 Br at 2.56 Å.

VASP's OSZICAR for ZnBr2 at 5 GPa, and the stress from its OUTCAR, to which the script adds a correction for the finite basis (the Pulay stress):
       N       E                     dE             d eps       ncg     rms          rms(c)
DAV:   1    -0.374543014001E+02   -0.37454E+02   -0.77923E-01  2128   0.231E+01    0.109E+00
DAV:   2    -0.374209380105E+02    0.33363E-01   -0.20790E-01  2480   0.167E+01    0.198E-01
DAV:   3    -0.374218566522E+02   -0.91864E-03   -0.55373E-03  2656   0.216E+00    0.148E-01
DAV:   4    -0.374217816474E+02    0.75005E-04   -0.15816E-03  2832   0.375E-01    0.386E-02
DAV:   5    -0.374217791429E+02    0.25045E-05   -0.16472E-04  2128   0.122E-01    0.220E-02
DAV:   6    -0.374217145765E+02    0.64566E-04   -0.42621E-05  2480   0.954E-02    0.468E-03
DAV:   7    -0.374217252824E+02   -0.10706E-04   -0.15368E-06  2176   0.151E-02    0.162E-03
DAV:   8    -0.374217295016E+02   -0.42192E-05   -0.16096E-07  1936   0.449E-03    0.294E-04
DAV:   9    -0.374217303878E+02   -0.88622E-06   -0.32697E-08  1472   0.147E-03
   1 F= -.37421730E+02 E0= -.37421730E+02  d E =-.171810E-22
  in kB      49.08162    49.08162    49.94182     0.00000     0.00000     0.00000
  external pressure =       49.37 kB  Pullay stress =        0.00 kB

CrBr3 at 5 GPa, as DFT relaxed it:
R-3; a 6.107, b 6.107, c 17.021, α 90.0, β 90.0, γ 120.0
Cr 6c 0.000 0.000 0.834
Br 18f 0.008 0.335 0.917
Cr has 6 Br at 2.46–2.47 Å.

VASP's OSZICAR for CrBr3 at 5 GPa, and the stress from its OUTCAR, to which the script adds a correction for the finite basis (the Pulay stress):
       N       E                     dE             d eps       ncg     rms          rms(c)
DAV:   1     0.787432356876E+03    0.78743E+03   -0.36833E+04 12480   0.170E+03
DAV:   2    -0.374121538405E+02   -0.82484E+03   -0.77693E+03 14656   0.743E+02
DAV:   3    -0.141650461898E+03   -0.10424E+03   -0.10110E+03 15400   0.250E+02
DAV:   4    -0.146046628171E+03   -0.43962E+01   -0.43372E+01 14168   0.492E+01
DAV:   5    -0.146199150378E+03   -0.15252E+00   -0.15079E+00 14152   0.152E+01
DAV:   6    -0.146208954567E+03   -0.98042E-02   -0.97565E-02 14472   0.271E+00    0.236E+01
DAV:   7    -0.119197941688E+03    0.27011E+02   -0.26911E+01 13784   0.995E+01    0.112E+01
DAV:   8    -0.119456748563E+03   -0.25881E+00   -0.49954E+00 15592   0.426E+01    0.968E+00
DAV:   9    -0.119588898659E+03   -0.13215E+00   -0.40214E-01 13936   0.197E+01    0.695E+00
DAV:  10    -0.119561710605E+03    0.27188E-01   -0.68986E-01 14776   0.140E+01    0.219E+00
DAV:  11    -0.119650498127E+03   -0.88788E-01   -0.10244E-01 14304   0.637E+00    0.140E+00
DAV:  12    -0.119645146125E+03    0.53520E-02   -0.22019E-02 14552   0.474E+00    0.544E-01
DAV:  13    -0.119645669108E+03   -0.52298E-03   -0.47119E-03 12728   0.574E-01    0.182E-01
DAV:  14    -0.119645037211E+03    0.63190E-03   -0.21244E-03 15184   0.117E+00    0.109E-01
DAV:  15    -0.119645023431E+03    0.13780E-04   -0.31844E-04 12432   0.176E-01    0.532E-02
DAV:  16    -0.119645007690E+03    0.15741E-04   -0.53007E-05 13528   0.117E-01    0.354E-02
DAV:  17    -0.119645012088E+03   -0.43973E-05   -0.12271E-05  9120   0.102E-01    0.636E-03
DAV:  18    -0.119645014871E+03   -0.27833E-05   -0.10232E-05  7800   0.424E-02    0.427E-03
DAV:  19    -0.119645013184E+03    0.16873E-05   -0.96502E-07  5504   0.262E-02
   1 F= -.11964501E+03 E0= -.11964501E+03  d E =-.258184E-50  mag=     6.0000
  in kB      45.92824    45.92824    45.94811    -0.00003    -0.00000    -0.00000
  external pressure =       45.93 kB  Pullay stress =        0.00 kB
